# A search for the voltage window for F1-1: FeCuNiO3

Its self-consistent runs, the preliminary ones and those for corrections included. Energies and band edges depend on the program, functional, cutoff and k-points
| Program | Functional | Cutoff (eV) | Cell | Å³/atom | k-points | Energy (eV) | Pressure (GPa) | Largest force (eV/Å) |
| --- | --- | --- | --- | --- | --- | --- | --- | --- |
| VASP | r2scan+rvv10 (spin) | 500 | Cu2O2 | 10.677 | 42 | −35.73753 |  | 0.0055 |
| VASP | r2scan+rvv10 (spin) | 600 | Cu2O2 | 10.638 | 57 | −35.72753 | −0.049 | 0.0028 |
| VASP | r2scan+rvv10 | 500 | Cu2O2 | 10.638 | 86 | −35.61277 |  | 0.0047 |
| VASP | r2scan+rvv10 (spin) | 500 | Cu2O2 | 10.638 | 86 | −35.73979 |  | 0.0046 |
| VASP | r2scan+rvv10 (spin) | 500 | Cu2O2 | 10.638 | 86 | −35.78829 |  | 0.0045 |
| VASP | r2scan+rvv10 (spin) | 500 | Cu4O4 | 10.638 | 48 | −71.57899 |  | 0.0021 |
| VASP | r2scan+rvv10 (spin) | 500 | Cu4O4 | 10.638 | 48 | −71.57279 |  | 0.0023 |
| VASP | r2scan+rvv10 (spin) | 500 | Cu4O4 | 10.638 | 50 | −71.60525 |  | 0.1669 |
| VASP | r2scan+rvv10 (spin) | 500 | Cu2O2 | 10.638 | 95 | −35.73916 |  | 0.0037 |
| VASP | r2scan+rvv10 (spin) | 500 | Cu8O8 | 10.638 | 24 | −143.19534 |  | 0.0030 |
| VASP | r2scan+rvv10 (spin) | 500 | Cu4O4 | 10.638 | 44 | −71.63954 |  | 0.0031 |
| VASP | r2scan+rvv10 (spin) | 500 | Cu2O2 | 10.638 | 88 | −35.73871 |  | 0.0046 |
| VASP | r2scan+rvv10 (spin) | 600 | Cu4O4 | 10.655 | 21 | −71.61344 | 0.154 | 0.0060 |
| VASP | r2scan+rvv10 | 600 | Cu2O2 | 10.624 | 57 | −35.60777 | −0.078 | 0.0116 |
| VASP | r2scan+rvv10 (spin) | 600 | Cu4O4 | 10.655 | 58 | −71.61342 | −0.013 | 0.0072 |
| VASP | r2scan+rvv10 | 600 | Cu2O2 | 10.624 | 728 | −35.60752 | −0.036 | 0.0120 |
| VASP | r2scan+rvv10 (spin) | 500 | Fe4O6 | 10.229 | 13 | −111.10627 |  | 0.0813 |
| VASP | r2scan+rvv10 (spin) | 600 | Fe4O6 | 10.246 | 13 | −111.38241 | 0.034 | 0.0098 |
| VASP | r2scan+rvv10 (spin) | 600 | Fe4O6 | 10.246 | 32 | −111.38109 | 0.055 | 0.0086 |
| VASP | r2scan+rvv10 | 500 | Fe4O6 | 10.246 | 16 | −105.29648 |  | 0.7255 |
| VASP | r2scan+rvv10 (spin) | 500 | Fe4O6 | 10.246 | 16 | −111.11300 |  | 0.0346 |
| VASP | r2scan+rvv10 (spin) | 500 | Fe4O6 | 10.246 | 16 | −112.62834 |  | 0.1561 |
| VASP | r2scan+rvv10 (spin) | 500 | Fe4O6 | 10.246 | 16 | −112.04522 |  | 0.2170 |
| VASP | r2scan+rvv10 (spin) | 500 | Fe4O6 | 10.246 | 16 | −111.85768 |  | 0.4342 |
| VASP | r2scan+rvv10 (spin) | 500 | Fe8O12 | 10.246 | 20 | −223.94568 |  | 0.2150 |
| VASP | r2scan+rvv10 (spin) | 500 | Fe8O12 | 10.246 | 20 | −224.32247 |  | 0.3780 |
| VASP | r2scan+rvv10 (spin) | 600 | Fe4O6 | 9.866 | 6 | −113.00786 | 0.120 | 0.0028 |
| VASP | r2scan+rvv10 (spin) | 500 | Ni1O1 | 9.161 | 16 | −20.39771 |  | 0.0000 |
| VASP | r2scan+rvv10 (spin) | 600 | Ni1O1 | 9.091 | 16 | −20.42537 | 0.344 | 0.0000 |
| VASP | r2scan+rvv10 (spin) | 600 | Ni1O1 | 9.091 | 104 | −20.42624 | 0.344 | 0.0000 |
| VASP | r2scan+rvv10 | 500 | Ni1O1 | 9.091 | 22 | −19.47187 |  | 0.0000 |
| VASP | r2scan+rvv10 (spin) | 500 | Ni1O1 | 9.091 | 22 | −20.39889 |  | 0.0000 |
| VASP | r2scan+rvv10 (spin) | 500 | Ni2O2 | 9.091 | 32 | −40.75053 |  | 0.0000 |
| VASP | r2scan+rvv10 (spin) | 500 | Ni2O2 | 9.091 | 35 | −41.13368 |  | 0.0000 |
| VASP | r2scan+rvv10 (spin) | 500 | Ni1O1 | 9.091 | 29 | −20.39901 |  | 0.0000 |
| VASP | r2scan+rvv10 (spin) | 500 | Ni4O4 | 9.091 | 21 | −81.77634 |  | 0.0000 |
| VASP | r2scan+rvv10 (spin) | 500 | Ni4O4 | 9.091 | 24 | −81.82635 |  | 0.0528 |
| VASP | r2scan+rvv10 (spin) | 600 | Ni2O2 | 8.925 | 16 | −41.18901 | 0.461 | 0.0000 |
| VASP | r2scan+rvv10 (spin) | 500 | Li2Fe2O4 | 8.830 | 12 | −76.69806 |  | 0.0009 |
| VASP | r2scan+rvv10 (spin) | 600 | Li2Fe2O4 | 8.819 | 21 | −76.85562 | 0.106 | 0.0137 |
| VASP | r2scan+rvv10 | 500 | Li2Fe2O4 | 8.819 | 27 | −73.48148 |  | 1.0922 |
| VASP | r2scan+rvv10 (spin) | 500 | Li2Fe2O4 | 8.819 | 27 | −76.70951 |  | 0.0046 |
| VASP | r2scan+rvv10 (spin) | 500 | Li2Fe2O4 | 8.819 | 27 | −76.68525 |  | 0.1082 |
| VASP | r2scan+rvv10 (spin) | 500 | Li4Fe4O8 | 8.819 | 41 | −153.91906 |  | 0.1337 |
| VASP | r2scan+rvv10 (spin) | 500 | Li2Fe2O4 | 8.819 | 34 | −76.70910 |  | 0.0064 |
| VASP | r2scan+rvv10 (spin) | 500 | Li4Fe4O8 | 8.819 | 46 | −154.33971 |  | 0.1416 |
| VASP | r2scan+rvv10 (spin) | 500 | Li4Fe4O8 | 8.819 | 41 | −153.85636 |  | 0.1225 |
| VASP | r2scan+rvv10 (spin) | 600 | Li4Fe4O8 | 8.752 | 10 | −154.64573 | 0.086 | 0.0026 |
| VASP | r2scan+rvv10 (spin) | 500 | Cu2O2 | 10.639 | 27 | −35.74220 |  | 0.0000 |
| VASP | r2scan+rvv10 (spin) | 600 | Cu2O2 | 10.641 | 42 | −35.72756 | 0.002 | 0.0000 |
| VASP | r2scan+rvv10 | 500 | Cu2O2 | 10.641 | 62 | −35.61375 |  | 0.0000 |
| VASP | r2scan+rvv10 (spin) | 500 | Cu2O2 | 10.641 | 62 | −35.74087 |  | 0.0000 |
| VASP | r2scan+rvv10 (spin) | 500 | Cu2O2 | 10.641 | 62 | −35.78934 |  | 0.0000 |
| VASP | r2scan+rvv10 (spin) | 500 | Cu4O4 | 10.641 | 36 | −71.57478 |  | 0.0000 |
| VASP | r2scan+rvv10 (spin) | 500 | Cu4O4 | 10.641 | 48 | −71.60812 |  | 0.1668 |
| VASP | r2scan+rvv10 (spin) | 500 | Cu2O2 | 10.641 | 80 | −35.74063 |  | 0.0000 |
| VASP | r2scan+rvv10 (spin) | 500 | Cu4O4 | 10.641 | 32 | −71.64009 |  | 0.0002 |
| VASP | r2scan+rvv10 (spin) | 500 | Cu2O2 | 10.641 | 64 | −35.73967 |  | 0.0000 |
| VASP | r2scan+rvv10 (spin) | 500 | Cu8O8 | 10.641 | 18 | −143.19284 |  | 0.0000 |
| VASP | r2scan+rvv10 (spin) | 600 | Cu4O4 | 10.660 | 17 | −71.61243 | −0.337 | 0.0032 |
| VASP | r2scan+rvv10 | 600 | Cu2O2 | 10.621 | 42 | −35.60785 | −0.045 | 0.0000 |
| VASP | r2scan+rvv10 | 600 | Cu2O2 | 10.621 | 392 | −35.60747 | −0.023 | 0.0000 |
| VASP | r2scan+rvv10 (spin) | 500 | Li1Fe5O8 | 10.439 | 4 | −149.49563 |  | 0.3855 |
| VASP | r2scan+rvv10 (spin) | 600 | Li1Fe5O8 | 10.572 | 4 | −149.85926 | 0.126 | 0.0153 |
| VASP | r2scan+rvv10 (spin) | 600 | Li1Fe5O8 | 10.572 | 11 | −149.86016 | −0.025 | 0.0157 |
| VASP | r2scan+rvv10 | 500 | Li1Fe5O8 | 10.572 | 8 | −142.11431 |  | 1.9791 |
| VASP | r2scan+rvv10 (spin) | 500 | Li1Fe5O8 | 10.572 | 8 | −149.52802 |  | 0.0390 |
| VASP | r2scan+rvv10 (spin) | 500 | Li1Fe5O8 | 10.572 | 8 | −150.46223 |  | 0.5042 |
| VASP | r2scan+rvv10 (spin) | 500 | Li1Fe5O8 | 10.572 | 18 | −150.11184 |  | 0.4142 |
| VASP | r2scan+rvv10 (spin) | 500 | Li2Fe10O16 | 10.572 | 10 | −300.45431 |  | 0.4052 |
| VASP | r2scan+rvv10 (spin) | 500 | Li2Fe10O16 | 10.572 | 10 | −299.85089 |  | 0.3362 |
| VASP | r2scan+rvv10 (spin) | 600 | Li1Fe5O8 | 10.345 | 4 | −150.83751 | −0.029 | 0.0054 |
| VASP | r2scan+rvv10 (spin) | 600 | Li1Fe5O8 | 10.345 | 10 | −150.84390 | −0.034 | 0.0050 |

Further known sources of error: the choice of spin order or orbital filling.
